# Adsorption by DFT for F2-1: Y12ZnSn4

Its self-consistent runs, the preliminary ones and those for corrections included. Energies and band edges depend on the cutoff and k-points, and different programs and functionals share no zero. A gap that is reported also takes in k-points off these meshes
| Program | Functional | Cutoff (eV) | Cell | Å³/atom | k-points | Energy (eV) | Band edges on its mesh (eV) | Pressure (GPa) | Largest force (eV/Å) |
| --- | --- | --- | --- | --- | --- | --- | --- | --- | --- |
| Our DFT code | r2scan+rvv10 | 500 | Y24Zn2Sn8 | 29.161 | 7 | −147559.12747 |  | −0.089 | 0.0366 |
| Our DFT code | r2scan+rvv10 | 500 | Y24Zn2Sn8 | 29.112 | 15 | −147559.11690 |  | 0.002 | 0.0034 |
| Our DFT code | r2scan+rvv10 | 500 | Y24Zn2Sn8 | 29.112 | 32 | −147559.11318 |  | 0.004 | 0.0055 |
| Our DFT code | r2scan+rvv10 | 500 | Y24Sn8Zn2 | 67.159 | 7 | −147544.91380 |  | −0.291 | 0.4723 |
| Our DFT code | r2scan+rvv10 | 500 | Y24Sn8Zn2 | 67.159 | 7 | −147545.09130 |  | −0.413 | 0.4250 |
| Our DFT code | r2scan+rvv10 | 500 | Y24Sn8Zn2 | 67.159 | 7 | −147544.97335 |  | −0.421 | 0.4137 |
| Our DFT code | r2scan+rvv10 | 500 | Y24Sn8Zn2O1 | 65.240 | 4 | −148117.49899 |  | −0.383 | 0.4001 |
| Our DFT code | r2scan+rvv10 | 500 | Y24Sn8Zn2 | 67.159 | 4 | −147545.08064 |  | −0.413 | 0.4223 |
| Our DFT code | r2scan+rvv10 | 500 | Y24Sn8Zn2O1 | 65.240 | 5 | −148117.42675 |  | −0.468 | 0.4556 |
| Our DFT code | r2scan+rvv10 | 500 | Y24Sn8Zn2 | 67.159 | 4 | −147544.96816 |  | −0.421 | 0.4092 |
| Our DFT code | r2scan+rvv10 | 500 | Y24Sn8Zn2O1 | 65.240 | 4 | −148117.27440 |  | −0.556 | 0.4845 |
| Our DFT code | r2scan+rvv10 | 500 | Y24Sn8Zn2O1 | 65.240 | 5 | −148117.11221 | 2.8083 2.8118 | −0.700 | 0.4914 |
| Our DFT code | r2scan+rvv10 | 500 | Y24Sn8Zn2O1 | 65.240 | 5 | −148117.44681 |  | −0.438 | 0.4463 |
| Our DFT code | r2scan+rvv10 | 500 | Y24Sn8Zn2O1 | 65.240 | 4 | −148117.56917 |  | −0.456 | 0.4163 |
| Our DFT code | r2scan+rvv10 | 500 | Y24Sn8Zn2O1 | 65.240 | 9 | −148117.58963 |  | −0.458 | 0.4216 |
| Our DFT code | r2scan+rvv10 | 500 | Y24Sn8Zn2 | 67.159 | 9 | −147545.09141 |  | −0.413 | 0.4246 |
| Our DFT code | r2scan+rvv10 | 500 | Y24Sn8Zn2O1 | 65.240 | 13 | −148117.46047 |  | −0.438 | 0.4413 |
| Our DFT code | r2scan+rvv10 | 500 | Y24Sn8Zn2 | 67.159 | 9 | −147544.97408 |  | −0.421 | 0.4146 |
| Our DFT code | r2scan+rvv10 | 500 | Y24Sn8Zn2C1O1 | 63.428 | 5 | −148367.69868 |  | −0.647 | 0.4780 |
| Our DFT code | r2scan+rvv10 | 500 | Y24Sn8Zn2C1O1 | 63.428 | 5 | −148367.63486 |  | −0.664 | 0.5147 |
| Our DFT code | r2scan+rvv10 | 500 | Y24Sn8Zn2C1O1 | 63.428 | 5 | −148367.35002 |  | −0.631 | 0.5703 |
| Our DFT code | r2scan+rvv10 | 500 | Y24Sn8Zn2C1O1 | 63.428 | 5 | −148367.87116 |  | −0.545 | 0.4797 |
| Our DFT code | r2scan+rvv10 | 500 | Y24Sn8Zn2C1O1 | 63.428 | 5 | −148367.76354 |  | −0.599 | 0.5107 |
| Our DFT code | r2scan+rvv10 | 500 | Y24Sn8Zn2C1O1 | 63.428 | 5 | −148367.63463 | 2.8830 2.8870 | −0.661 | 0.5621 |
| Our DFT code | r2scan+rvv10 | 500 | Y24Sn8Zn2C1O1 | 63.428 | 5 | −148369.10583 | 2.8281 2.8587 | −0.662 | 0.6127 |
| Our DFT code | r2scan+rvv10 | 500 | Y24Sn8Zn2C1O1 | 63.428 | 13 | −148367.88576 |  | −0.549 | 0.4811 |
| Our DFT code | r2scan+rvv10 | 500 | Y24Sn8Zn2 | 67.159 | 5 | −147545.07976 |  | −0.418 | 0.4050 |
| Our DFT code | r2scan+rvv10 | 500 | O1H2 | 650.000 | 1 | −599.93122 | −7.5152 −0.2824 | −0.000 | 0.0027 |
| Our DFT code | r2scan+rvv10 | 500 | H2 | 975.000 | 1 | −31.80139 | −10.7587 0.1264 | 0.000 | 0.0089 |
| Our DFT code | r2scan+rvv10 | 500 | O1C1 | 975.000 | 1 | −817.71846 | −9.3263 −1.5222 | 0.000 | 0.0030 |

Further known sources of error: the slab's atoms that were held still.
